# Powder patterns and thermal motion: Zr5Po4F12, polymorph S8

DFT here is VASP in r²SCAN+rVV10.

The nominal charges in Zr5Po4F12 are Zr +4, Po -2 and F -1.

Conventional cell of polymorph S8 at 300 K, from DFT's static cell and PET-MAD's expansion by zero-point and thermal motion together
| Space group | a (Å) | b | c | α (°) | β | γ |
| --- | --- | --- | --- | --- | --- | --- |
| P1 | 7.743 | 8.535 | 14.585 | 84.6 | 82.2 | 62.9 |

Its highest X-ray peaks from 2θ = 3.1° to 70°, simulated for a wavelength of 1.5406 Å and lines 0.12° wide, each given by the reflection that adds the most at its top
| h k l | d (Å) | 2θ (°) | Peak's height (highest = 100) |
| --- | --- | --- | --- |
| 0 0 1 | 14.440 | 6.12 | 100 |
| 0 1 −1 | 6.620 | 13.36 | 49 |
| 0 1 3 | 4.134 | 21.48 | 34 |
| 0 2 2 | 3.411 | 26.10 | 35 |
| 0 1 −4 | 3.215 | 27.73 | 53 |
| 2 2 −2 | 2.939 | 30.39 | 36 |

Mean square displacements in S8 at 300 K, in PET-MAD (Å²)
| F | Zr | Po |
| --- | --- | --- |
| 0.0140 | 0.0093 | 0.0128 |

Limits and warnings
Texture, absorption, anomalous scattering and diffuse scattering are left out.
The peaks' angles have no error bar, since PET-MAD's relaxed structure is too far from DFT's for their lines to be compared.
For these phonons DFT's structure of S8 was relaxed afresh in PET-MAD, which changed it by 1.4% in volume and up to 0.35 Å in an atom's place. Only the thermal motion and expansion come from the result, which can differ from the search's structure too.
No separate long-range electric term is added to the phonons, so the splitting of longitudinal from transverse optical modes is missing at Γ and rough near it.
No neutron scattering length is tabulated for Po in pymatgen, so there is no neutron pattern.

Potential
The potential here is PET-MAD (pet-mad-s v1.6.0), an open one that learned r²SCAN and covers these elements. It has no spin–orbit coupling, and no bar covers that. Po is given a mass of 208.98, and the heat and damage of radioactive decay are left out.
